# A molecule's splitting by DFT for F1-1: SrNb5Pt3

Its self-consistent runs, the preliminary ones and those for corrections included. Energies and band edges depend on the cutoff and k-points, and different programs and functionals share no zero. A gap that is reported also takes in k-points off these meshes
| Program | Functional | Cutoff (eV) | Cell | Å³/atom | k-points | Energy (eV) | Band edges on its mesh (eV) | Pressure (GPa) | Largest force (eV/Å) |
| --- | --- | --- | --- | --- | --- | --- | --- | --- | --- |
| Our DFT code | r2scan | 500 | Sr4Nb20Pt12 | 18.642 | 10 | −255950.58587 |  | 1.401 | 0.0425 |
| Our DFT code | r2scan | 500 | Sr4Nb20Pt12 | 18.822 | 31 | −255950.56393 |  | −0.000 | 0.0034 |
| Our DFT code | r2scan | 500 | Sr4Nb20Pt12 | 18.822 | 82 | −255950.57589 |  | −0.014 | 0.0440 |
| Our DFT code | r2scan | 500 | Sr4Pt12Nb20 | 37.329 | 20 | −255946.44734 |  | −0.891 | 0.4404 |
| Our DFT code | r2scan | 500 | H2 | 975.000 | 1 | −31.89127 | −10.8019 0.0807 | 0.000 | 0.0089 |
| Our DFT code | r2scan | 500 | Sr4Pt12Nb20H2 | 35.364 | 10 | −255978.27155 |  | −0.895 | 0.4529 |
| Our DFT code | r2scan | 500 | Sr4Pt12Nb20 | 37.329 | 10 | −255946.42296 |  | −0.906 | 0.4588 |
| Our DFT code | r2scan | 500 | Sr4Pt12Nb20H2 | 35.364 | 10 | −255978.26118 |  | −0.893 | 0.4520 |
| Our DFT code | r2scan | 500 | Sr4Pt12Nb20H2 | 35.364 | 10 | −255978.25377 |  | −0.893 | 0.4511 |
| Our DFT code | r2scan | 500 | Sr4Pt12Nb20H2 | 35.364 | 10 | −255978.24980 |  | −0.894 | 0.4495 |
| Our DFT code | r2scan | 500 | Sr4Pt12Nb20H2 | 35.364 | 10 | −255978.25206 |  | −0.894 | 0.4464 |
| Our DFT code | r2scan | 500 | Sr4Pt12Nb20H2 | 35.364 | 10 | −255978.26112 |  | −0.893 | 0.4312 |
| Our DFT code | r2scan | 500 | Sr4Pt12Nb20H2 | 35.364 | 10 | −255978.27258 |  | −0.888 | 0.4053 |
| Our DFT code | r2scan | 500 | Sr4Pt12Nb20H2 | 35.364 | 10 | −255978.27752 |  | −0.878 | 0.3910 |
| Our DFT code | r2scan | 500 | Sr4Pt12Nb20H2 | 35.364 | 10 | −255978.27438 |  | −0.858 | 0.3916 |
| Our DFT code | r2scan | 500 | Sr4Pt12Nb20H2 | 35.364 | 10 | −255978.26128 |  | −0.829 | 0.6786 |
| Our DFT code | r2scan | 500 | Sr4Pt12Nb20H2 | 35.364 | 10 | −255978.27488 |  | −0.851 | 0.3929 |
| Our DFT code | r2scan | 500 | Sr4Pt12Nb20H2 | 35.364 | 10 | −255978.30771 |  | −0.826 | 0.4223 |
| Our DFT code | r2scan | 500 | Sr4Pt12Nb20H2 | 35.364 | 10 | −255978.38391 |  | −0.808 | 0.5253 |
| Our DFT code | r2scan | 500 | Sr4Pt12Nb20H2 | 35.364 | 10 | −255978.62889 |  | −0.753 | 0.6327 |
| Our DFT code | r2scan | 500 | Sr4Pt12Nb20H2 | 35.364 | 10 | −255978.25601 |  | −0.859 | 0.4215 |
| Our DFT code | r2scan | 500 | Sr4Pt12Nb20H2 | 35.364 | 10 | −255978.25627 |  | −0.862 | 0.4264 |
| Our DFT code | r2scan | 500 | Sr4Pt12Nb20H2 | 35.364 | 10 | −255978.25614 |  | −0.861 | 0.4236 |
| Our DFT code | r2scan | 500 | Sr4Pt12Nb20H2 | 35.364 | 10 | −255978.28192 |  | −0.899 | 0.4590 |
| Our DFT code | r2scan | 500 | Sr4Pt12Nb20 | 37.329 | 10 | −255946.42299 |  | −0.906 | 0.4587 |
| Our DFT code | r2scan | 500 | Sr4Pt12Nb20H2 | 35.364 | 10 | −255978.26653 |  | −0.911 | 0.4584 |
| Our DFT code | r2scan | 500 | Sr4Pt12Nb20H2 | 35.364 | 10 | −255978.26259 |  | −0.901 | 0.4583 |
| Our DFT code | r2scan | 500 | Sr4Pt12Nb20H2 | 35.364 | 10 | −255978.26053 |  | −0.881 | 0.4584 |
| Our DFT code | r2scan | 500 | Sr4Pt12Nb20H2 | 35.364 | 10 | −255978.26714 |  | −0.888 | 0.4588 |
| Our DFT code | r2scan | 500 | Sr4Pt12Nb20H2 | 35.364 | 10 | −255978.27803 |  | −0.881 | 0.4593 |
| Our DFT code | r2scan | 500 | Sr4Pt12Nb20H2 | 35.364 | 10 | −255978.28943 |  | −0.897 | 0.4594 |
| Our DFT code | r2scan | 500 | Sr4Pt12Nb20H2 | 35.364 | 10 | −255978.29824 |  | −0.905 | 0.4599 |
| Our DFT code | r2scan | 500 | Sr4Pt12Nb20H2 | 35.364 | 10 | −255978.28010 |  | −0.885 | 0.4606 |
| Our DFT code | r2scan | 500 | Sr4Pt12Nb20H2 | 35.364 | 10 | −255978.27667 |  | −0.880 | 0.4600 |
| Our DFT code | r2scan | 500 | Sr4Pt12Nb20H2 | 35.364 | 10 | −255978.28109 |  | −0.860 | 0.4580 |
| Our DFT code | r2scan | 500 | Sr4Pt12Nb20H2 | 35.364 | 10 | −255978.29983 |  | −0.843 | 0.4545 |
| Our DFT code | r2scan | 500 | Sr4Pt12Nb20H2 | 35.364 | 10 | −255978.35379 |  | −0.820 | 0.4585 |
| Our DFT code | r2scan | 500 | Sr4Pt12Nb20H2 | 35.364 | 10 | −255978.60004 |  | −0.778 | 0.5408 |
| Our DFT code | r2scan | 500 | Sr4Pt12Nb20H2 | 35.364 | 10 | −255978.26867 |  | −0.917 | 0.4592 |
| Our DFT code | r2scan | 500 | Sr4Pt12Nb20H2 | 35.364 | 10 | −255978.26965 |  | −0.900 | 0.4591 |
| Our DFT code | r2scan | 500 | Sr4Pt12Nb20H2 | 35.364 | 10 | −255978.27019 |  | −0.893 | 0.4592 |
| Our DFT code | r2scan | 500 | Sr4Pt12Nb20H2 | 35.364 | 10 | −255978.32578 |  | −0.831 | 0.4432 |
| Our DFT code | r2scan | 500 | Sr4Pt12Nb20H2 | 35.364 | 10 | −255978.28190 |  | −0.906 | 0.4597 |
| Our DFT code | r2scan | 500 | Sr4Pt12Nb20H2 | 35.364 | 10 | −255978.29922 |  | −0.823 | 0.4618 |
| Our DFT code | r2scan | 500 | Sr4Pt12Nb20H2 | 35.364 | 10 | −255978.31426 |  | −0.907 | 0.4606 |
| Our DFT code | r2scan | 500 | Sr4Pt12Nb20H2 | 35.364 | 10 | −255978.28912 |  | −0.912 | 0.4599 |
| Our DFT code | r2scan | 500 | Sr4Pt12Nb20H2 | 35.364 | 10 | −255978.87487 |  | −0.962 | 0.7522 |
| Our DFT code | r2scan | 500 | Sr4Pt12Nb20H2 | 35.364 | 22 | −255978.29905 |  | −0.883 | 0.4779 |
| Our DFT code | r2scan | 500 | Sr4Pt12Nb20 | 37.329 | 22 | −255946.44755 |  | −0.889 | 0.4362 |
| Our DFT code | r2scan | 500 | Sr4Pt12Nb20H2 | 35.364 | 22 | −255978.88971 |  | −0.944 | 0.7464 |

Further known sources of error: the slab's atoms that were held still.
